# A search for the easiest hydrolysis for CoSbAuF10: YbTi6CoSbAuF36

Its self-consistent runs, the preliminary ones and those for corrections included. Energies and band edges depend on the cutoff and k-points, and different programs and functionals share no zero
| Program | Functional | Cutoff (eV) | Cell | Å³/atom | k-points | Energy (eV) | Pressure (GPa) | Largest force (eV/Å) |
| --- | --- | --- | --- | --- | --- | --- | --- | --- |
| VASP | r2scan+rvv10 (spin) | 500 | Au6F16 | 15.320 | 10 | −366.03844 |  | 0.1530 |
| VASP | r2scan+rvv10 (spin) | 600 | Au6F16 | 13.992 | 7 | −366.25218 | 0.028 | 0.0167 |
| VASP | r2scan+rvv10 | 500 | Au6F16 | 13.992 | 10 | −365.65465 |  | 0.1346 |
| VASP | r2scan+rvv10 (spin) | 500 | Au6F16 | 13.992 | 10 | −366.29552 |  | 0.0313 |
| VASP | r2scan+rvv10 (spin) | 500 | Au6F16 | 13.992 | 10 | −366.29472 |  | 0.0306 |
| VASP | r2scan+rvv10 (spin) | 600 | Au6F16 | 13.992 | 28 | −366.25680 | 0.025 | 0.0154 |
| VASP | r2scan+rvv10 (spin) | 500 | Co2F6 | 10.287 | 13 | −61.10685 |  | 0.7741 |
| VASP | r2scan+rvv10 (spin) | 600 | Co2F6 | 11.210 | 16 | −61.63579 | 0.142 | 0.0008 |
| VASP | r2scan+rvv10 | 500 | Co2F6 | 11.210 | 24 | −61.06197 |  | 0.6128 |
| VASP | r2scan+rvv10 (spin) | 500 | Co2F6 | 11.210 | 24 | −61.56758 |  | 0.0116 |
| VASP | r2scan+rvv10 (spin) | 500 | Co2F6 | 11.210 | 24 | −61.91886 |  | 0.1611 |
| VASP | r2scan+rvv10 (spin) | 500 | Co4F12 | 11.210 | 36 | −123.69298 |  | 0.2396 |
| VASP | r2scan+rvv10 (spin) | 500 | Co2F6 | 11.210 | 28 | −61.56786 |  | 0.0138 |
| VASP | r2scan+rvv10 (spin) | 500 | Co4F12 | 11.210 | 12 | −123.51004 |  | 0.1700 |
| VASP | r2scan+rvv10 (spin) | 500 | Co4F12 | 11.210 | 36 | −123.82181 |  | 0.6486 |
| VASP | r2scan+rvv10 (spin) | 500 | Co4F12 | 11.210 | 31 | −123.52092 |  | 0.2046 |
| VASP | r2scan+rvv10 (spin) | 600 | Co4F12 | 11.358 | 12 | −124.18813 | −0.040 | 0.0097 |
| VASP | r2scan+rvv10 (spin) | 500 | Au1Sb2F12 | 15.112 | 13 | −166.06943 |  | 0.4654 |
| VASP | r2scan+rvv10 (spin) | 600 | Au1Sb2F12 | 13.993 | 10 | −166.13800 | −0.001 | 0.0201 |
| VASP | r2scan+rvv10 (spin) | 600 | Au1Sb2F12 | 13.935 | 10 | −166.13960 | −0.002 | 0.0061 |
| VASP | r2scan+rvv10 | 500 | Au1Sb2F12 | 13.935 | 13 | −165.80093 |  | 0.0936 |
| VASP | r2scan+rvv10 (spin) | 500 | Au1Sb2F12 | 13.935 | 13 | −166.16990 |  | 0.0189 |
| VASP | r2scan+rvv10 (spin) | 500 | Au2Sb4F24 | 13.935 | 8 | −332.33979 |  | 0.0281 |
| VASP | r2scan+rvv10 (spin) | 500 | Au1Sb2F12 | 13.935 | 14 | −166.17157 |  | 0.0208 |
| VASP | r2scan+rvv10 (spin) | 600 | Au1Sb2F12 | 13.935 | 56 | −166.13965 | −0.010 | 0.0067 |
| VASP | r2scan+rvv10 (spin) | 500 | Au1Sb2F12 | 15.112 | 38 | −166.06784 |  | 0.4656 |
| VASP | r2scan+rvv10 (spin) | 500 | Au2Sb4F24 | 15.112 | 22 | −332.15714 |  | 0.4571 |
| VASP | r2scan+rvv10 (spin) | 500 | Au1Sb2F12 | 15.112 | 42 | −166.06993 |  | 0.4661 |
| VASP | r2scan+rvv10 (spin) | 600 | Au2Sb4F24 | 13.914 | 7 | −332.27959 | 0.099 | 0.0185 |
| VASP | r2scan+rvv10 (spin) | 600 | Au2Sb4F24 | 14.029 | 7 | −332.28091 | 0.001 | 0.0123 |
| VASP | r2scan+rvv10 | 600 | O1H2 | 650.000 | 1 | −15.06425 | −0.002 | 0.0013 |
| VASP | r2scan+rvv10 | 600 | O1H2 | 650.000 | 1 | −15.06426 | −0.002 | 0.0012 |
| VASP | r2scan+rvv10 | 600 | F1H1 | 975.000 | 1 | −9.02222 | 0.001 | 0.0003 |
| VASP | r2scan+rvv10 | 600 | F1H1 | 975.000 | 1 | −9.02222 | 0.001 | 0.0004 |
| VASP | r2scan+rvv10 (spin) | 500 | Sb1F5 | 14.772 | 11 | −53.83589 |  | 0.1007 |
| VASP | r2scan+rvv10 | 600 | Sb1F5 | 13.246 | 9 | −53.86921 | −0.037 | 0.0068 |
| VASP | r2scan+rvv10 | 600 | Sb1F5 | 13.246 | 42 | −53.87094 | 0.016 | 0.0086 |
| VASP | r2scan+rvv10 (spin) | 500 | Sb1H7F12 | 10.900 | 10 | −120.78759 |  | 1.0289 |
| VASP | r2scan+rvv10 | 600 | Sb1H7F12 | 9.832 | 7 | −121.08915 | −0.071 | 0.0181 |
| VASP | r2scan+rvv10 | 600 | Sb1H7F12 | 9.832 | 33 | −121.09041 | −0.057 | 0.0173 |
| VASP | r2scan+rvv10 (spin) | 500 | Sb1H1F6 | 14.062 | 20 | −63.35562 |  | 0.1213 |
| VASP | r2scan+rvv10 | 600 | Sb1H1F6 | 12.821 | 10 | −63.40293 | −0.065 | 0.0067 |
| VASP | r2scan+rvv10 | 600 | Sb1H1F6 | 12.759 | 14 | −63.40391 | −0.007 | 0.0025 |
| VASP | r2scan+rvv10 | 600 | Sb1H1F6 | 12.759 | 63 | −63.40335 | −0.049 | 0.0031 |
| VASP | r2scan+rvv10 (spin) | 500 | Sb2H4Au1F16 | 13.499 | 10 | −204.36308 |  | 0.2239 |
| VASP | r2scan+rvv10 (spin) | 600 | Sb2H4Au1F16 | 11.962 | 7 | −204.56736 | 0.017 | 0.0346 |
| VASP | r2scan+rvv10 (spin) | 600 | Sb2H4Au1F16 | 11.995 | 7 | −204.56904 | −0.100 | 0.0345 |
| VASP | r2scan+rvv10 | 500 | Sb2H4Au1F16 | 11.995 | 10 | −204.18139 |  | 0.0743 |
| VASP | r2scan+rvv10 (spin) | 500 | Sb2H4Au1F16 | 11.995 | 10 | −204.58150 |  | 0.0644 |
| VASP | r2scan+rvv10 (spin) | 600 | Sb2H4Au1F16 | 11.995 | 46 | −204.56904 | −0.184 | 0.0331 |
| VASP | r2scan+rvv10 (spin) | 500 | Sb2H4Au1F16 | 13.499 | 26 | −204.36565 |  | 0.2284 |
| VASP | r2scan+rvv10 (spin) | 500 | Co2F6 | 10.530 | 21 | −61.40632 |  | 0.8334 |
| VASP | r2scan+rvv10 (spin) | 600 | Co2F6 | 11.255 | 30 | −61.86498 | −0.034 | 0.0102 |
| VASP | r2scan+rvv10 (spin) | 600 | Co2F6 | 11.225 | 21 | −61.86743 | 0.019 | 0.0049 |
| VASP | r2scan+rvv10 (spin) | 600 | Co2F6 | 11.225 | 86 | −61.86721 | −0.071 | 0.0040 |
| VASP | r2scan+rvv10 | 500 | Co2F6 | 11.225 | 33 | −60.98869 |  | 0.6859 |
| VASP | r2scan+rvv10 (spin) | 500 | Co2F6 | 11.225 | 33 | −61.80123 |  | 0.0095 |
| VASP | r2scan+rvv10 (spin) | 500 | Co2F6 | 11.225 | 33 | −62.06688 |  | 0.2003 |
| VASP | r2scan+rvv10 (spin) | 500 | Co4F12 | 11.225 | 22 | −123.79475 |  | 0.1609 |
| VASP | r2scan+rvv10 (spin) | 500 | Co2F6 | 11.225 | 37 | −61.79838 |  | 0.0096 |
| VASP | r2scan+rvv10 (spin) | 500 | Co4F12 | 11.225 | 22 | −123.98821 |  | 0.3274 |
| VASP | r2scan+rvv10 (spin) | 500 | Co4F12 | 11.225 | 21 | −123.89873 |  | 0.1688 |
| VASP | r2scan+rvv10 (spin) | 500 | Co2F6 | 11.225 | 39 | −61.80080 |  | 0.0112 |
| VASP | r2scan+rvv10 (spin) | 500 | Co4F12 | 11.225 | 18 | −123.90105 |  | 0.1589 |
| VASP | r2scan+rvv10 (spin) | 600 | Co2F6 | 11.397 | 13 | −62.15255 | −0.124 | 0.0055 |
| VASP | r2scan+rvv10 | 600 | Co2F6 | 9.698 | 21 | −61.73278 | 0.004 | 0.0147 |
